# Optical properties: La2CeZn3Pb3Br21, polymorph S556

The nominal charges in La2CeZn3Pb3Br21 are La +3, Ce +3, Zn +2, Pb +2 and Br -1.

Optical properties of La2CeZn3Pb3Br21 in polymorph S556
Structure: S556 (P1), 60 atoms
Spins: collinear, with opposed sublattices, the lowest order found in this cell; U − J: Ce 7.1 eV, as calculated in VASP for this composition, from linear response
Not the lowest electronic state: S556 (P1) ended 0.14 eV per cell above another run from the same start
Method: independent electrons in r²SCAN+rVV10+U, shifted by 0.77 eV to HSE06's gap
Left out: excitons, local fields (not in the ±; a field response has them), transitions that need a phonon, spin–orbit coupling in the spectrum, bands over 23 eV up, transitions within an open shell
Not converged: absorption just above the edge, and so its onset

Not in the ±: with an open f shell, so large a change of the gap by spin–orbit coupling may partly be a change of that shell's filling, which wasn't tested

VASP, diagonal of the static dielectric tensor before the shift (principal values and birefringence use the whole tensor)
     E(ev)        X           Y           Z
    0.000000    4.682933    4.605132    4.615875

VASP, HSE06's levels at the band edges (eV; both spins have the same)
 spin component 1
 k-point     3 :       0.0000    0.0000    0.5000
  band No.  band energies     occupation
    264       0.2540      1.00000
    265       0.3230      1.00000
    266       4.6810      0.00000
    267       4.6906      0.00000
 spin component 1
 k-point     2 :       0.5000    0.0000    0.0000
  band No.  band energies     occupation
    264       0.2295      1.00000
    265       0.2608      1.00000
    266       4.6391      0.00000
    267       4.7376      0.00000

Direct transitions in r²SCAN+rVV10+U, with oscillator strengths f along x, y, z
lowest: 3.550 eV at Γ, (Br p 94%) → (La f 82%), f = 0.0046, 0.0118, 0.0098
no single one among the 20 lowest at each point (from at most the 11 highest filled bands to at most the 7 lowest empty ones) has f ≥ 0.05

First and highest prominent peaks of the mean ε₂ below 14 eV
5.80 eV: 6.59, Br p → Pb p 21% and Br p → La f 17%
11.60 eV: 3.73, Br p → Br d 30% and Br p → Br p 21%

Highest prominent peak of the loss function below 24 eV
19.7 eV: 1.37
at the end of that range it is higher, 2.45, so that peak isn't the main loss
the last 2 eV aren't reliable (no local fields, and the bands are running out)

Colour of daylight after 10 µm (CIELAB)
after the shift: L* 100, a* 0, b* 0
with no shift: L* 100, a* 0, b* 0

Values (± is the change between k-meshes, and at least the last digit; the spectrum's two meshes share their count along a₃)
Gap in r²SCAN+rVV10+U (eV): 3.55
Gap in HSE06 (eV): 4.32 ± 0.02
Least direct gap after the shift (eV): 4.32 ± 0.02
Gap in HSE06 with r²SCAN+U's spin–orbit change (eV): 3.89 ± 0.02
Mean electronic permittivity after the shift: 4.27 ± 0.02
Most that the missing bands could add to it, by the sum rule: 0.16
Mean permittivity with no shift: 4.63
Mean index at 589 nm: 2.140 ± 0.006
Birefringence at 589 nm without local fields: 0.043 ± 0.001
Abbe number: 20 ± 1
Energy at which absorption first reaches 1 per µm (eV): 4.33 ± 0.03
Absorption 0.5 eV above the least direct gap (1/µm): 19.8 ± 1.6



Wall time and hardware
r²SCAN+rVV10+U, self-consistent (for the spectrum), in VASP at 600 eV, 60 atoms of S556 (P1), 8 k-points, 330 bands: 9421 s on 60 CPU cores (AMD EPYC)
r²SCAN+rVV10+U, dielectric function at the held density (for the spectrum), in VASP at 600 eV, 60 atoms of S556 (P1), 1 k-point, 780 bands: 519 s on 60 CPU cores (AMD EPYC)
r²SCAN+rVV10+U, dielectric function at the held density (for the spectrum), in VASP at 600 eV, 60 atoms of S556 (P1), 4 k-points, 780 bands: 1944 s on 60 CPU cores (AMD EPYC)
r²SCAN+rVV10+U, dipoles at single k-points at the held density (for the spectrum), in VASP at 600 eV, 60 atoms of S556 (P1), 2 k-points, 360 bands: 1841 s on 60 CPU cores (AMD EPYC)
r²SCAN+U, self-consistent (for HSE06's gap), in VASP at 500 eV, 60 atoms of S556 (P1), 2 k-points, 330 bands: 2494 s on 30 CPU cores (AMD EPYC)
r²SCAN+U, continued with the band edges' points (for HSE06's gap), in VASP at 500 eV, 60 atoms of S556 (P1), 3 k-points, 330 bands: 866 s on 30 CPU cores (AMD EPYC)
HSE06, self-consistent from converged r²SCAN+U orbitals (for HSE06's gap), in VASP at 500 eV, 60 atoms of S556 (P1), 3 k-points, 360 bands: 4831 s on 30 CPU cores (AMD EPYC)
r²SCAN+U, self-consistent (for the error bar of HSE06's gap), in VASP at 500 eV, 60 atoms of S556 (P1), 1 k-point, 330 bands: 2217 s on 30 CPU cores (Intel(R) Xeon(R) Processor)
r²SCAN+U, continued with the band edges' points (for the error bar of HSE06's gap), in VASP at 500 eV, 60 atoms of S556 (P1), 2 k-points, 330 bands: 769 s on 30 CPU cores (Intel(R) Xeon(R) Processor)
HSE06, self-consistent from converged r²SCAN+U orbitals (for the error bar of HSE06's gap), in VASP at 500 eV, 60 atoms of S556 (P1), 2 k-points, 345 bands: 4840 s on 30 CPU cores (Intel(R) Xeon(R) Processor)
r²SCAN+U, self-consistent (for the spin–orbit change), in VASP at 500 eV, 60 atoms of S556 (P1), 2 k-points, 330 bands: 831 s on 60 CPU cores (AMD EPYC)
r²SCAN+U, continued with the band edges' points (for the spin–orbit change), in VASP at 500 eV, 60 atoms of S556 (P1), 3 k-points, 330 bands: 271 s on 60 CPU cores (AMD EPYC)
Rough PBE+U steps, only to start the orbitals of spinors (for the spin–orbit change; the 3 starts that it took to settle the electrons), in VASP at 500 eV, 60 atoms of S556 (P1), 2 k-points, 660 bands: 2625 s on 60 CPU cores (AMD EPYC)
r²SCAN+U with spin–orbit coupling, self-consistent (for the spin–orbit change; the 4 passes that it took to settle the electrons), in VASP at 500 eV, 60 atoms of S556 (P1), 2 k-points, 660 bands: 16770 s on 60 CPU cores (AMD EPYC)
r²SCAN+U with spin–orbit coupling, continued with the band edges' points (for the spin–orbit change), in VASP at 500 eV, 60 atoms of S556 (P1), 3 k-points, 660 bands: 652 s on 60 CPU cores (AMD EPYC)

Further known sources of error: the limited number of empty bands.
